# A search for hops corrected by DFT for F1-1: Ba12Mg7Be2As6Cl24

Its self-consistent runs
| Program | Functional | Cutoff (eV) | Cell | Å³/atom | k-points | Energy (eV) | Pressure (GPa) | Largest force (eV/Å) |
| --- | --- | --- | --- | --- | --- | --- | --- | --- |
| VASP | r2scan+rvv10 (charge -1) | 600 | Ba24Mg14Be4As12Cl49 | 28.130 | 1 | −1410.12968 | 0.689 | 0.1340 |
| VASP | r2scan+rvv10 (charge -1) | 600 | Ba24Mg14Be4As12Cl49 | 28.130 | 1 | −1410.15957 | 0.670 | 0.0308 |
| VASP | r2scan+rvv10 (charge -1) | 600 | Ba24Mg14Be4As12Cl49 | 28.130 | 1 | −1410.10806 | 0.572 | 0.1812 |
| VASP | r2scan+rvv10 (charge -1) | 600 | Ba24Mg14Be4As12Cl49 | 28.130 | 1 | −1410.14312 | 0.548 | 0.0325 |
| VASP | r2scan+rvv10 (charge -1) | 600 | Ba24Mg14Be4As12Cl49 | 28.130 | 1 | −1409.98210 | 0.533 | 0.1807 |
| VASP | r2scan+rvv10 (charge -1) | 600 | Ba24Mg14Be4As12Cl49 | 28.130 | 1 | −1410.02591 | 0.477 | 0.0531 |
| VASP | r2scan+rvv10 (charge -1) | 600 | Ba24Mg14Be4As12Cl49 | 28.130 | 1 | −1409.59832 | 0.660 | 0.1509 |
| VASP | r2scan+rvv10 (charge -1) | 600 | Ba24Mg14Be4As12Cl49 | 28.130 | 1 | −1409.62649 | 0.620 | 0.0288 |
| VASP | r2scan+rvv10 (charge -1) | 600 | Ba24Mg14Be4As12Cl49 | 28.130 | 1 | −1409.74300 | 0.615 | 0.1703 |
| VASP | r2scan+rvv10 (charge -1) | 600 | Ba24Mg14Be4As12Cl49 | 28.130 | 1 | −1409.78328 | 0.581 | 0.0313 |
| VASP | r2scan+rvv10 (charge -1) | 600 | Ba24Mg14Be4As12Cl49 | 28.130 | 1 | −1409.56994 | 0.753 | 0.1698 |
| VASP | r2scan+rvv10 (charge -1) | 600 | Ba24Mg14Be4As12Cl49 | 28.130 | 1 | −1409.60265 | 0.728 | 0.0228 |
| VASP | r2scan+rvv10 (charge -1) | 600 | Ba24Mg14Be4As12Cl49 | 28.130 | 1 | −1409.58777 | 0.660 | 0.1481 |
| VASP | r2scan+rvv10 (charge -1) | 600 | Ba24Mg14Be4As12Cl49 | 28.130 | 1 | −1409.62320 | 0.596 | 0.0911 |
